# A search for the full decomposition for S1: K4CrIr2O8

Its self-consistent runs, the preliminary ones and those for corrections included. Energies and band edges depend on the cutoff and k-points, and different programs and functionals share no zero
| Program | Functional | Cutoff (eV) | Cell | Å³/atom | k-points | Energy (eV) | Pressure (GPa) | Largest force (eV/Å) |
| --- | --- | --- | --- | --- | --- | --- | --- | --- |
| VASP | r2scan+rvv10 (spin) | 500 | K8Cr4O16 | 16.925 | 6 | −284.39742 |  | 0.3040 |
| VASP | r2scan+rvv10 | 600 | K8Cr4O16 | 15.991 | 5 | −284.65547 | 0.025 | 0.0145 |
| VASP | r2scan+rvv10 | 600 | K8Cr4O16 | 15.991 | 16 | −284.65645 | −0.056 | 0.0129 |
| VASP | r2scan+rvv10 (spin) | 500 | K3Ir1O4 | 17.762 | 9 | −111.51747 |  | 0.1049 |
| VASP | r2scan+rvv10 (spin) | 600 | K3Ir1O4 | 17.081 | 9 | −111.55296 | −0.027 | 0.0016 |
| VASP | r2scan+rvv10 (spin) | 600 | K3Ir1O4 | 17.081 | 30 | −111.55493 | −0.023 | 0.0044 |
| VASP | r2scan+rvv10 | 500 | K3Ir1O4 | 17.081 | 13 | −110.87739 |  | 0.0024 |
| VASP | r2scan+rvv10 (spin) | 500 | K3Ir1O4 | 17.081 | 13 | −111.54655 |  | 0.0046 |
| VASP | r2scan+rvv10 (spin) | 500 | K6Ir2O8 | 17.081 | 10 | −223.08209 |  | 0.0076 |
| VASP | r2scan+rvv10 (spin) | 500 | K6Ir2O8 | 17.081 | 12 | −223.08597 |  | 0.0057 |
| VASP | r2scan+rvv10 (spin) | 600 | K3Ir1O4 | 17.081 | 27 | −111.55494 | −0.024 | 0.0047 |
| VASP | r2scan+rvv10 (spin) | 500 | K12Ir12O36 | 14.113 | 4 | −1012.69524 |  | 0.1643 |
| VASP | r2scan+rvv10 | 600 | K12Ir12O36 | 13.895 | 4 | −1012.74924 | 0.063 | 0.0134 |
| VASP | r2scan+rvv10 (spin) | 500 | K12Ir12O36 | 13.895 | 4 | −1012.67920 |  | 0.0216 |
| VASP | r2scan+rvv10 | 500 | K12Ir12O36 | 13.895 | 4 | −1012.67104 |  | 0.0244 |
| VASP | r2scan+rvv10 (spin) | 500 | K12Ir12O36 | 13.895 | 4 | −1012.76853 |  | 0.0972 |
| VASP | r2scan+rvv10 (spin) | 500 | K12Ir12O36 | 13.895 | 6 | −1012.66941 |  | 0.0261 |
| VASP | r2scan+rvv10 (spin) | 600 | K12Ir12O36 | 13.895 | 8 | −1012.74158 | 0.069 | 0.0204 |
| VASP | r2scan+rvv10 (spin) | 600 | K12Ir12O36 | 13.895 | 8 | −1012.83064 | 0.308 | 0.1227 |
| VASP | r2scan+rvv10 (spin) | 500 | K6Ir4O12 | 16.124 | 6 | −357.27965 |  | 0.1841 |
| VASP | r2scan+rvv10 (spin) | 600 | K6Ir4O12 | 15.927 | 6 | −357.45342 | 0.028 | 0.0346 |
| VASP | r2scan+rvv10 (spin) | 600 | K6Ir4O12 | 15.927 | 26 | −357.44419 | 0.036 | 0.0429 |
| VASP | r2scan+rvv10 | 500 | K6Ir4O12 | 15.927 | 12 | −357.31578 |  | 0.4337 |
| VASP | r2scan+rvv10 (spin) | 500 | K6Ir4O12 | 15.927 | 12 | −357.42645 |  | 0.0606 |
| VASP | r2scan+rvv10 (spin) | 500 | K6Ir4O12 | 15.927 | 12 | −357.40667 |  | 0.3089 |
| VASP | r2scan+rvv10 (spin) | 500 | K6Ir4O12 | 15.927 | 12 | −357.42641 |  | 0.0511 |
| VASP | r2scan+rvv10 (spin) | 500 | K6Ir4O12 | 15.927 | 12 | −357.42639 |  | 0.0505 |
| VASP | r2scan+rvv10 (spin) | 500 | K6Ir4O12 | 15.927 | 12 | −357.42638 |  | 0.0479 |
| VASP | r2scan+rvv10 (spin) | 600 | K6Ir4O12 | 15.958 | 6 | −357.47469 | −0.003 | 0.0134 |
| VASP | r2scan+rvv10 (spin) | 600 | K6Ir4O12 | 15.958 | 15 | −357.47492 | 0.025 | 0.0122 |
| VASP | r2scan+rvv10 (spin) | 500 | Cr1Ir3 | 13.872 | 10 | −175.33853 |  | 0.0000 |
| VASP | r2scan+rvv10 (spin) | 600 | Cr1Ir3 | 13.671 | 14 | −175.32699 | 0.042 | 0.0000 |
| VASP | r2scan+rvv10 | 500 | Cr1Ir3 | 13.671 | 28 | −174.73947 |  | 0.0000 |
| VASP | r2scan+rvv10 (spin) | 500 | Cr1Ir3 | 13.671 | 28 | −175.28117 |  | 0.0000 |
| VASP | r2scan+rvv10 (spin) | 500 | Cr2Ir6 | 13.671 | 16 | −350.27502 |  | 0.0000 |
| VASP | r2scan+rvv10 (spin) | 500 | Cr1Ir3 | 13.671 | 30 | −175.23991 |  | 0.0000 |
| VASP | r2scan+rvv10 (spin) | 500 | Cr2Ir6 | 13.671 | 32 | −350.16860 |  | 0.0000 |
| VASP | r2scan+rvv10 (spin) | 500 | Cr2Ir6 | 13.671 | 36 | −350.07289 |  | 0.0000 |
| VASP | r2scan+rvv10 (spin) | 600 | Cr1Ir3 | 13.671 | 85 | −175.31171 | 0.234 | 0.0000 |
| VASP | r2scan+rvv10 (spin) | 500 | Ir2Cr2 | 13.543 | 24 | −138.45334 |  | 0.2044 |
| VASP | r2scan+rvv10 (spin) | 600 | Ir2Cr2 | 13.529 | 36 | −138.50679 | 0.023 | 0.0040 |
| VASP | r2scan+rvv10 | 500 | Ir2Cr2 | 13.529 | 81 | −138.18757 |  | 1.0648 |
| VASP | r2scan+rvv10 (spin) | 500 | Ir2Cr2 | 13.529 | 81 | −138.45547 |  | 0.0117 |
| VASP | r2scan+rvv10 (spin) | 500 | Ir2Cr2 | 13.529 | 81 | −138.45547 |  | 0.0102 |
| VASP | r2scan+rvv10 (spin) | 500 | Ir2Cr2 | 13.529 | 81 | −138.79246 |  | 0.0484 |
| VASP | r2scan+rvv10 (spin) | 500 | Ir4Cr4 | 13.529 | 45 | −277.64048 |  | 0.3742 |
| VASP | r2scan+rvv10 (spin) | 500 | Ir4Cr4 | 13.529 | 45 | −277.52861 |  | 0.2837 |
| VASP | r2scan+rvv10 (spin) | 500 | Ir4Cr4 | 13.529 | 55 | −276.99760 |  | 0.4292 |
| VASP | r2scan+rvv10 (spin) | 500 | Ir2Cr2 | 13.529 | 90 | −138.45133 |  | 0.0154 |
| VASP | r2scan+rvv10 (spin) | 500 | Ir4Cr4 | 13.529 | 47 | −277.98277 |  | 0.3161 |
| VASP | r2scan+rvv10 (spin) | 500 | Ir2Cr2 | 13.529 | 91 | −138.43694 |  | 0.0099 |
| VASP | r2scan+rvv10 (spin) | 500 | Ir4Cr4 | 13.529 | 47 | −277.61440 |  | 0.3835 |
| VASP | r2scan+rvv10 (spin) | 500 | Ir4Cr4 | 13.529 | 67 | −277.76041 |  | 0.5884 |
| VASP | r2scan+rvv10 (spin) | 500 | Ir4Cr4 | 13.529 | 68 | −278.16293 |  | 0.4923 |
| VASP | r2scan+rvv10 (spin) | 500 | Ir4Cr4 | 13.529 | 55 | −277.33404 |  | 0.2751 |
| VASP | r2scan+rvv10 (spin) | 600 | Ir4Cr4 | 13.329 | 25 | −278.36596 | −0.114 | 0.0213 |
| VASP | r2scan+rvv10 | 600 | Ir2Cr2 | 12.723 | 36 | −138.60633 | 0.065 | 0.0057 |
| VASP | r2scan+rvv10 (spin) | 600 | Ir4Cr4 | 13.329 | 129 | −278.34438 | −0.129 | 0.0418 |
